# A search for the first reaction for F1-1: Ti2Si3Se9O

Its self-consistent runs, the preliminary ones and those for corrections included. Energies and band edges depend on the cutoff and k-points, and different programs and functionals share no zero
| Program | Functional | Cutoff (eV) | Cell | Å³/atom | k-points | Energy (eV) | Pressure (GPa) | Largest force (eV/Å) |
| --- | --- | --- | --- | --- | --- | --- | --- | --- |
| VASP | r2scan+rvv10 (spin) | 500 | Si3O6 | 12.652 | 13 | −88.07432 |  | 0.0494 |
| VASP | r2scan+rvv10 | 600 | Si3O6 | 12.206 | 7 | −88.09408 | −0.076 | 0.0245 |
| VASP | r2scan+rvv10 | 600 | Si3O6 | 12.206 | 27 | −88.09413 | −0.072 | 0.0242 |
| VASP | r2scan+rvv10 (spin) | 500 | Si4Se8 | 28.550 | 8 | −154.07810 |  | 0.0555 |
| VASP | r2scan+rvv10 | 600 | Si4Se8 | 26.766 | 6 | −154.13679 | 0.024 | 0.0062 |
| VASP | r2scan+rvv10 | 600 | Si4Se8 | 26.777 | 6 | −154.13683 | −0.001 | 0.0019 |
| VASP | r2scan+rvv10 | 600 | Si4Se8 | 26.777 | 24 | −154.15522 | 0.007 | 0.0140 |
| VASP | r2scan+rvv10 (spin) | 500 | Ti1Se2 | 23.178 | 12 | −47.06213 |  | 0.1038 |
| VASP | r2scan+rvv10 | 600 | Ti1Se2 | 22.081 | 24 | −47.12105 | −0.026 | 0.0028 |
| VASP | r2scan+rvv10 (spin) | 500 | Ti1Se2 | 22.081 | 50 | −47.12817 |  | 0.0395 |
| VASP | r2scan+rvv10 | 500 | Ti1Se2 | 22.081 | 50 | −47.12817 |  | 0.0394 |
| VASP | r2scan+rvv10 | 600 | Ti1Se2 | 22.081 | 202 | −47.13847 | 0.206 | 0.0522 |
| VASP | r2scan+rvv10 (spin) | 500 | Si2Se4 | 31.674 | 8 | −76.92326 |  | 0.0597 |
| VASP | r2scan+rvv10 | 600 | Si2Se4 | 28.003 | 8 | −76.99636 | 0.027 | 0.0018 |
| VASP | r2scan+rvv10 | 600 | Si2Se4 | 28.027 | 8 | −76.99661 | 0.007 | 0.0023 |
| VASP | r2scan+rvv10 | 600 | Si2Se4 | 28.027 | 27 | −76.99295 | 0.039 | 0.0080 |
| VASP | r2scan+rvv10 | 600 | O1H2 | 650.000 | 1 | −15.06425 | −0.002 | 0.0013 |
| VASP | r2scan+rvv10 | 600 | O1H2 | 650.000 | 1 | −15.06427 | −0.002 | 0.0012 |
| VASP | r2scan+rvv10 (spin) | 500 | H24O12 | 7.553 | 6 | −189.25167 |  | 0.1471 |
| VASP | r2scan+rvv10 | 600 | H24O12 | 7.623 | 6 | −189.36404 | 0.038 | 0.0119 |
| VASP | r2scan+rvv10 | 600 | H24O12 | 7.623 | 16 | −189.36406 | −0.232 | 0.0119 |
| VASP | r2scan+rvv10 (spin) | 500 | H24O12 | 7.799 | 6 | −189.14530 |  | 0.1302 |
| VASP | r2scan+rvv10 | 600 | H24O12 | 7.701 | 6 | −189.29031 | 0.011 | 0.0062 |
| VASP | r2scan+rvv10 | 600 | H24O12 | 7.701 | 18 | −189.29003 | −0.193 | 0.0065 |
| VASP | r2scan+rvv10 (spin) | 500 | H8O4 | 6.227 | 12 | −63.04217 |  | 0.1829 |
| VASP | r2scan+rvv10 | 600 | H8O4 | 6.064 | 12 | −63.09340 | 0.126 | 0.0226 |
| VASP | r2scan+rvv10 | 600 | H8O4 | 6.064 | 40 | −63.09294 | −0.169 | 0.0225 |
| VASP | r2scan+rvv10 (spin) | 500 | H16Se8 | 17.321 | 6 | −168.13830 |  | 0.0315 |
| VASP | r2scan+rvv10 | 600 | H16Se8 | 16.497 | 5 | −168.14278 | 0.048 | 0.0142 |
| VASP | r2scan+rvv10 | 600 | H16Se8 | 16.497 | 18 | −168.22010 | −0.087 | 0.0377 |
